# A search for the easiest hydrolysis for S4: Sn2B2OF8

Its self-consistent runs, the preliminary ones and those for corrections included. Energies and band edges depend on the cutoff and k-points, and different programs and functionals share no zero
| Program | Functional | Cutoff (eV) | Cell | Å³/atom | k-points | Energy (eV) | Pressure (GPa) | Largest force (eV/Å) |
| --- | --- | --- | --- | --- | --- | --- | --- | --- |
| VASP | r2scan+rvv10 (spin) | 500 | Sn1B2F8 | 12.051 | 14 | −93.26068 |  | 0.1216 |
| VASP | r2scan+rvv10 | 600 | Sn1B2F8 | 11.651 | 10 | −93.29816 | −0.128 | 0.0233 |
| VASP | r2scan+rvv10 | 600 | Sn1B2F8 | 11.651 | 55 | −93.29872 | −0.155 | 0.0200 |
| VASP | r2scan+rvv10 (spin) | 500 | Sn8B4F28 | 16.553 | 5 | −411.19580 |  | 0.1145 |
| VASP | r2scan+rvv10 | 600 | Sn8B4F28 | 15.284 | 4 | −411.30180 | 0.041 | 0.0153 |
| VASP | r2scan+rvv10 | 600 | Sn8B4F28 | 15.284 | 12 | −411.30292 | −0.001 | 0.0168 |
| VASP | r2scan+rvv10 (spin) | 500 | B2F2O3Sn1 | 10.628 | 13 | −82.25696 |  | 0.0993 |
| VASP | r2scan+rvv10 | 600 | B2F2O3Sn1 | 10.230 | 13 | −82.28241 | 0.071 | 0.0109 |
| VASP | r2scan+rvv10 | 600 | B2F2O3Sn1 | 10.230 | 44 | −82.28251 | 0.005 | 0.0131 |
| VASP | r2scan+rvv10 | 600 | O1H2 | 650.000 | 1 | −15.06426 | −0.002 | 0.0012 |
| VASP | r2scan+rvv10 | 600 | O1H2 | 650.000 | 1 | −15.06427 | −0.002 | 0.0012 |
| VASP | r2scan+rvv10 | 600 | F1H1 | 975.000 | 1 | −9.02222 | 0.001 | 0.0004 |
| VASP | r2scan+rvv10 (spin) | 500 | B4H12O12 | 8.907 | 14 | −184.90553 |  | 0.2215 |
| VASP | r2scan+rvv10 | 600 | B4H12O12 | 8.674 | 10 | −184.99639 | 0.008 | 0.0112 |
| VASP | r2scan+rvv10 | 600 | B4H12O12 | 8.674 | 51 | −184.99654 | −0.128 | 0.0110 |
| VASP | r2scan+rvv10 (spin) | 500 | Sn12B4F36 | 16.081 | 5 | −560.47505 |  | 0.1523 |
| VASP | r2scan+rvv10 | 600 | Sn12B4F36 | 15.060 | 3 | −560.49593 | 0.017 | 0.0213 |
| VASP | r2scan+rvv10 | 600 | Sn12B4F36 | 15.060 | 11 | −560.49110 | −0.021 | 0.0218 |
| VASP | r2scan+rvv10 (spin) | 500 | B6H18O18 | 8.833 | 6 | −277.35683 |  | 0.1524 |
| VASP | r2scan+rvv10 | 600 | B6H18O18 | 8.673 | 4 | −277.49165 | 0.025 | 0.0218 |
| VASP | r2scan+rvv10 | 600 | B6H18O18 | 8.673 | 16 | −277.49295 | −0.109 | 0.0210 |
| VASP | r2scan+rvv10 (spin) | 500 | B6O9 | 9.215 | 12 | −134.32141 |  | 0.0608 |
| VASP | r2scan+rvv10 | 600 | B6O9 | 8.861 | 7 | −134.36670 | −0.094 | 0.0182 |
| VASP | r2scan+rvv10 | 600 | B6O9 | 8.861 | 28 | −134.36687 | −0.128 | 0.0183 |
| VASP | r2scan+rvv10 (spin) | 500 | Sn20B4F52 | 17.835 | 4 | −857.94791 |  | 0.1620 |
| VASP | r2scan+rvv10 | 600 | Sn20B4F52 | 16.094 | 3 | −858.55989 | −0.019 | 0.0385 |
| VASP | r2scan+rvv10 | 600 | Sn20B4F52 | 16.094 | 10 | −858.56414 | −0.063 | 0.0375 |
| VASP | r2scan+rvv10 (spin) | 500 | B10Sn2O14F6 | 11.214 | 7 | −302.29595 |  | 0.1321 |
| VASP | r2scan+rvv10 | 600 | B10Sn2O14F6 | 10.609 | 5 | −302.42435 | −0.071 | 0.0184 |
| VASP | r2scan+rvv10 | 600 | B10Sn2O14F6 | 10.609 | 18 | −302.42273 | −0.158 | 0.0174 |
